# Powder patterns and thermal motion: Lu3B8Sb5O24, polymorph S75

DFT here is VASP in r²SCAN+rVV10.

The nominal charges in Lu3B8Sb5O24 are Lu +3, B +3, Sb +3 and O -2.

Conventional cell of polymorph S75 at 300 K, from DFT's static cell and the learned potential's expansion by zero-point and thermal motion together
| Space group | a (Å) | b | c | α (°) | β | γ |
| --- | --- | --- | --- | --- | --- | --- |
| P1 | 8.077 | 8.246 | 8.334 | 68.6 | 72.6 | 70.0 |

Its highest X-ray peaks from 2θ = 3.1° to 70°, simulated for a wavelength of 1.5406 Å and lines 0.12° wide, each given by the reflection that adds the most at its top, and how far the learned potential's own cell would shift that
| h k l | d (Å) | 2θ (°) | Peak's height (highest = 100) | Shift in 2θ (°) |
| --- | --- | --- | --- | --- |
| 0 1 2 | 3.875 | 22.93 | 100 | 0.08 |
| 2 1 0 | 3.741 | 23.77 | 78 | −0.04 |
| 0 2 0 | 3.706 | 24.00 | 67 | −0.03 |
| 2 2 2 | 3.063 | 29.13 | 87 | 0.00 |
| 0 1 −2 | 3.042 | 29.34 | 76 | 0.02 |
| 2 −1 0 | 3.022 | 29.54 | 75 | −0.06 |

Mean square displacements in S75 at 300 K, in the learned potential (Å²)
| B | O | Sb | Lu |
| --- | --- | --- | --- |
| 0.0073 | 0.0107 | 0.0068 | 0.0058 |

Limits and warnings
Texture, absorption, anomalous scattering and diffuse scattering are left out.
Neutrons are strongly absorbed by natural B, and that absorption is left out.
With the force constants interpolated between the supercell's own wave vectors, S75 has imaginary modes down to 0.06i THz, which are left out of any sum that meets them. At q = (−1/23, −1/23, 1/23) in the conventional cell's reciprocal axes, interpolation gives 0.06i THz, and a supercell that holds that wave vector gives 0.26 THz. So that mode is an artefact of the interpolation.
For Sb in S75 43% of the rms force isn't harmonic at 600 K, so that element's motion is rough from there.
No separate long-range electric term is added to the phonons, so the splitting of longitudinal from transverse optical modes is missing at Γ and rough near it.


DFT did not finish relaxing S75, so its peaks' angles, and their shifts in the learned potential's cell, are for a cell that isn't
  at DFT's minimum.